# Thermal conductivity of the lattice: Sm4Au3Br11, polymorph S8

The nominal charges in Sm4Au3Br11 are Sm +2, Au +1 and Br -1.

Thermal conductivity of the lattice of polymorph S8, from three-phonon and isotope scattering in the learned potential (phono3py, relaxation times, with the terms between branches)
| T (K) | Mean over directions (W/(m K)) | Share from coherence between branches |
| --- | --- | --- |
| 100 | 0.595 | 24% |
| 200 | 0.423 | 47% |
| 300 | 0.366 | 59% |
| 600 | 0.304 | 75% |
| 900 | 0.280 | 82% |

At 300 K, in W/(m K)
| Mean | Error bar | Along a | Along b | Along c | Mean with 30 nm grains |
| --- | --- | --- | --- | --- | --- |
| 0.37 | ±0.09 | 0.234 | 0.567 | 0.343 | 0.332 |

Sources of the error bar of S8, added in quadrature
| Source | Arithmetic | Change (W/(m K)) |
| --- | --- | --- |
| Mesh, carried on to an endless one | (0.366 − 0.334)/(∛(144/60) − 1) | 0.094 |
| Range of the constants | 0.335 − 0.334 | 0.001 |

Diffusivity κ/C and effusivity √(κC) of S8, from the mean conductivity and the harmonic heat capacity
| T (K) | κ (W/(m K)) | C (MJ/(m³ K)) | Diffusivity (mm²/s) | Effusivity (W √s/(m² K)) |
| --- | --- | --- | --- | --- |
| 100 | 0.595 | 1.19 | 0.498 | 840 |
| 300 | 0.366 | 1.43 | 0.256 | 720 |
| 600 | 0.304 | 1.45 | 0.209 | 670 |

The modes of S8 at 300 K, with medians weighted by the heat carried as particles
| Median frequency (THz) | Speed (km/s) | Lifetime (ps) | Mean free path (nm) |
| --- | --- | --- | --- |
| 0.7 | 0.90 | 5.7 | 5.6 |

Anharmonicity of S8
| T (K) | Width ÷ frequency, capped at 100%, mean by heat capacity | Heat capacity in overdamped modes | Anharmonic share of the rms force |
| --- | --- | --- | --- |
| 100 | 1.4% | 0.0% | 18% |
| 300 | 4.3% | 0.0% | 32% |
| 600 | 8.6% | 0.0% | 39% |

Limits and warnings
The bar is the mean's alone, and covers the mesh and the range of the third-order constants, but those constants weren't tested against DFT for S8. It doesn't cover the harmonic supercell's size, four-phonon scattering, the shift of frequencies with temperature or defects, which may matter more.
This is the lattice's part alone. If it is a metal, as in the DFT that relaxed it, the electrons carry heat too and scatter the phonons, and both are left out.
For these phonons DFT's structure of S8 was relaxed afresh in the learned potential, which changed it by −4.4% in volume and up to 0.37 Å in an atom's place. The phonons are those of the result, which can differ from the search's structure too.
The potential has no spins, so magnetic order, its heat capacity and its coupling to the lattice are left out.
For Au in S8 48% of the rms force isn't harmonic at 600 K, so that element's motion is rough from there.
No separate long-range electric term is added to the phonons, so the splitting of longitudinal from transverse optical modes is missing at Γ and rough near it.
The values are for a perfect crystal, and assume that the phase survives at each temperature.

Wall time and hardware
The test of anharmonicity, the third-order constants and phono3py's three runs, in the learned potential, for S8 (36 atoms in the cell): 1,155 s on one H100 and 20 CPU cores, both shared with up to five other calculations.


